# A set of vacancies for S1: Ba4Ti3Si3

Its self-consistent runs, the preliminary ones and those for corrections included. Energies and band edges depend on the cutoff and k-points, and different programs and functionals share no zero
| Program | Functional | Cutoff (eV) | Cell | Å³/atom | k-points | Energy (eV) | Pressure (GPa) | Largest force (eV/Å) |
| --- | --- | --- | --- | --- | --- | --- | --- | --- |
| Our DFT code | r2scan+rvv10 | 500 | Ba8Ti6Si6 | 34.474 | 9 | −66558.86123 | −0.039 | 0.0406 |
| Our DFT code | r2scan+rvv10 | 500 | Ba8Ti6Si6 | 34.568 | 15 | −66558.85416 | 0.000 | 0.0003 |
| Our DFT code | r2scan+rvv10 | 500 | Ba8Ti6Si6 | 34.568 | 25 | −66558.84585 | 0.008 | 0.0075 |
| Our DFT code | r2scan+rvv10 | 500 | Ba31Ti24Si24 | 35.005 | 6 | −260272.48419 | −0.124 | 0.0176 |
| Our DFT code | r2scan+rvv10 (spin) | 500 | Ba31Ti24Si24 | 35.005 | 6 | −260274.81766 | 0.314 | 0.5173 |
| Our DFT code | r2scan+rvv10 (spin) | 500 | Ba31Ti24Si24 | 35.005 | 6 | −260275.22940 | −0.390 | 0.0151 |
| Our DFT code | r2scan+rvv10 | 500 | Ba8Ti6Si6 | 34.568 | 15 | −66558.86058 | 0.013 | 0.0174 |
| Our DFT code | r2scan+rvv10 | 500 | Ba8Ti6Si6 | 34.568 | 20 | −66558.84636 |  |  |
| Our DFT code | r2scan+rvv10 | 500 | Ba31Ti24Si24 | 35.005 | 9 | −260272.41974 | −0.119 | 0.0041 |
| Our DFT code | r2scan+rvv10 (spin) | 500 | Ba31Ti24Si24 | 35.005 | 9 | −260274.47913 | 0.308 | 0.4876 |
| Our DFT code | r2scan+rvv10 (spin) | 500 | Ba31Ti24Si24 | 35.005 | 9 | −260274.92485 | −0.487 | 0.0086 |
| Our DFT code | r2scan+rvv10 | 500 | Ba8Ti6Si6 | 34.568 | 36 | −66558.86081 | 0.011 | 0.0111 |
| Our DFT code | r2scan+rvv10 (spin) | 500 | Ba31Ti24Si24 | 35.005 | 12 | −260275.22669 | −0.395 | 0.0086 |
| Our DFT code | r2scan+rvv10 | 500 | Ba32Ti24Si24 | 34.568 | 6 | −266235.44243 | 0.040 | 0.0187 |
| Our DFT code | r2scan+rvv10 | 500 | Ba32Ti24Si24 | 34.568 | 12 | −266235.44217 | 0.038 | 0.0262 |
| Our DFT code | r2scan+rvv10 | 500 | Ba32Ti23Si24 | 35.005 | 9 | −263729.69899 | 0.078 | 0.0103 |
| Our DFT code | r2scan+rvv10 (spin) | 500 | Ba32Ti23Si24 | 35.005 | 9 | −263732.06442 | 0.516 | 0.4865 |
| Our DFT code | r2scan+rvv10 (spin) | 500 | Ba32Ti23Si24 | 35.005 | 9 | −263732.06444 | 0.516 | 0.4865 |
| Our DFT code | r2scan+rvv10 (spin) | 500 | Ba32Ti23Si24 | 35.005 | 9 | −263732.56783 | −0.287 | 0.0107 |
| Our DFT code | r2scan+rvv10 | 500 | Ba32Ti23Si24 | 35.005 | 6 | −263729.60281 | 0.095 | 0.0145 |
| Our DFT code | r2scan+rvv10 (spin) | 500 | Ba32Ti23Si24 | 35.005 | 6 | −263731.95353 | 0.528 | 0.4237 |
| Our DFT code | r2scan+rvv10 (spin) | 500 | Ba32Ti23Si24 | 35.005 | 6 | −263731.95352 | 0.528 | 0.4236 |
| Our DFT code | r2scan+rvv10 (spin) | 500 | Ba32Ti23Si24 | 35.005 | 6 | −263732.32813 | −0.215 | 0.0220 |
| Our DFT code | r2scan+rvv10 (spin) | 500 | Ba32Ti23Si24 | 35.005 | 18 | −263732.56799 | −0.290 | 0.0259 |
| Our DFT code | r2scan+rvv10 | 500 | Ba32Ti24Si24 | 34.568 | 9 | −266235.44253 | 0.042 | 0.0059 |
| Our DFT code | r2scan+rvv10 | 500 | Ba32Ti24Si23 | 35.005 | 9 | −265593.77140 | −0.159 | 0.0191 |
| Our DFT code | r2scan+rvv10 (spin) | 500 | Ba32Ti24Si23 | 35.005 | 9 | −265596.61356 | 0.265 | 0.5472 |
| Our DFT code | r2scan+rvv10 (spin) | 500 | Ba32Ti24Si23 | 35.005 | 9 | −265596.69476 | 0.328 | 0.5076 |
| Our DFT code | r2scan+rvv10 | 500 | Ba32Ti24Si23 | 35.005 | 6 | −265593.74245 | −0.182 | 0.0161 |
| Our DFT code | r2scan+rvv10 (spin) | 500 | Ba32Ti24Si23 | 35.005 | 6 | −265596.63189 | 0.311 | 0.5166 |
| Our DFT code | r2scan+rvv10 (spin) | 500 | Ba32Ti24Si23 | 35.005 | 6 | −265596.54990 | 0.248 | 0.5480 |
| Our DFT code | r2scan+rvv10 (spin) | 500 | Ba32Ti24Si23 | 35.005 | 6 | −265597.11132 | −0.501 | 0.0069 |
| Our DFT code | r2scan+rvv10 | 500 | Ba32Ti24Si23 | 35.005 | 6 | −265593.72793 | −0.181 | 0.0045 |
| Our DFT code | r2scan+rvv10 (spin) | 500 | Ba32Ti24Si23 | 35.005 | 6 | −265596.57862 | 0.273 | 0.4606 |
| Our DFT code | r2scan+rvv10 (spin) | 500 | Ba32Ti24Si23 | 35.005 | 6 | −265596.60975 | 0.231 | 0.5699 |
| Our DFT code | r2scan+rvv10 (spin) | 500 | Ba32Ti24Si23 | 35.005 | 6 | −265597.16087 | −0.519 | 0.0045 |
